# Isotope shifts of the vibrations: Fe3Si4Se12F, polymorph S4

The nominal charges in Fe3Si4Se12F are Fe +3, Si +4, Se -2 and F -1.

These results rest on the zone-centre vibrations of S4, and so belong to the somewhat changed structure that it reached when it was relaxed for them.

Settings, polymorph S4 of Fe3Si4Se12F
Our DFT code, 500 eV, 0 K, no spin–orbit coupling; structure and forces: r²SCAN+rVV10 with a Hubbard U of 4.96 eV on Fe
U of 4.96 eV on Fe: the same as in the magnetic calculations, where it is calculated by linear response
occupations: Gaussian smearing of 0.05 eV; no gap in r²SCAN+rVV10+U on the 10×6×2 k-mesh
collinear spins, 4.0 μB in the cell: opposed moments (2 Fe up, 1 Fe down); started from the lowest order of the magnetic calculations and ended in another
not calculated: anharmonicity, mixtures of isotopes

Largest harmonic isotope shift of an unmixed mode for each substitution, polymorph S4 of Fe3Si4Se12F
isotope  cm⁻¹   symmetry  element's share  shift (cm⁻¹)
³⁰Si     519.5  A′        86%              -14.28
⁵⁷Fe     261.7  A′        71%              -1.78
⁸²Se     242.3  A′        99%              -4.37
